# Phonons of LuF3 in DFT: Lu2Cr3I12F3

Calculated with VASP (r²SCAN+rVV10) and phonopy.

## The displacements

| Run | Atom | Displacement (Å) | Energy above the undisplaced cell (meV) | Restoring force over displacement (eV/Å²) | Electronic steps |
| --- | --- | --- | --- | --- | --- |
| 1 | F 1 | −0.0122 −0.0133 −0.0086 | 1.96 | 9.587 | 5 |
| 2 | F 1 | −0.0122 0.0133 0.0086 | 2.29 | 11.546 | 5 |
| 3 | F 1 | −0.0098 0.0107 −0.0137 | 1.05 | 5.202 | 6 |
| 4 | F 7 | −0.0122 −0.0133 −0.0086 | 1.55 | 8.368 | 5 |
| 5 | F 7 | −0.0122 0.0133 0.0086 | 1.16 | 6.450 | 6 |
| 6 | F 7 | −0.0098 0.0107 −0.0137 | 2.26 | 12.002 | 5 |
| 7 | F 25 | −0.0122 −0.0133 −0.0086 | 0.72 | 4.676 | 5 |
| 8 | F 25 | −0.0122 0.0133 0.0086 | 1.65 | 7.916 | 5 |
| 9 | F 25 | −0.0098 0.0107 −0.0137 | 0.82 | 4.935 | 5 |
| 10 | Lu 73 | −0.0122 −0.0133 −0.0086 | 3.28 | 16.106 | 5 |
| 11 | Lu 73 | −0.0122 0.0133 0.0086 | 3.74 | 18.564 | 5 |
| 12 | Lu 73 | −0.0098 0.0107 −0.0137 | 2.63 | 14.066 | 5 |
| 13 | F 1 | 0.0122 0.0133 0.0086 | 1.75 | 9.455 | 5 |
| 14 | F 1 | 0.0122 −0.0133 −0.0086 | 2.21 | 11.684 | 5 |
| 15 | F 1 | 0.0098 −0.0107 0.0137 | 0.94 | 5.222 | 5 |
| 16 | F 7 | 0.0122 0.0133 0.0086 | 1.76 | 8.784 | 5 |
| 17 | F 7 | 0.0122 −0.0133 −0.0086 | 1.23 | 6.458 | 5 |
| 18 | F 7 | 0.0098 −0.0107 0.0137 | 2.38 | 11.772 | 5 |
| 19 | F 25 | 0.0122 0.0133 0.0086 | 1.07 | 4.633 | 5 |
| 20 | F 25 | 0.0122 −0.0133 −0.0086 | 1.55 | 7.992 | 5 |
| 21 | F 25 | 0.0098 −0.0107 0.0137 | 1.13 | 4.862 | 5 |
| 22 | Lu 73 | 0.0122 0.0133 0.0086 | 3.16 | 16.423 | 5 |
| 23 | Lu 73 | 0.0122 −0.0133 −0.0086 | 3.59 | 18.919 | 5 |
| 24 | Lu 73 | 0.0098 −0.0107 0.0137 | 2.94 | 14.782 | 5 |

## The run that the report quotes

```
       N       E                     dE             d eps       ncg     rms          rms(c)
DAV:   1    -0.152383179601E+04   -0.15238E+04   -0.56240E-04  1848   0.508E-02    0.104E-02
DAV:   2    -0.152383178540E+04    0.10609E-04   -0.21230E-05   904   0.153E-02    0.954E-03
DAV:   3    -0.152383173848E+04    0.46926E-04   -0.70420E-06   904   0.152E-02    0.562E-03
DAV:   4    -0.152383167630E+04    0.62175E-04   -0.63454E-06   904   0.106E-02    0.238E-03
DAV:   5    -0.152383167304E+04    0.32621E-05   -0.89395E-06   888   0.131E-02
   1 F= -.15238317E+04 E0= -.15238317E+04  d E =-.153970E-11
```

```
  FREE ENERGIE OF THE ION-ELECTRON SYSTEM (eV)
  ---------------------------------------------------
  free  energy   TOTEN  =     -1523.83167304 eV

  energy  without entropy=    -1523.83167304  energy(sigma->0) =    -1523.83167304
 POSITION                                       TOTAL-FORCE (eV/Angst)
 -----------------------------------------------------------------------------------
     -8.27900      2.95316      1.62862        -0.011590      0.010475      0.010056
     -8.27900      2.95316     -7.04877        -0.001216      0.001536     -0.002870
     -8.27900      2.95316     -2.71007         0.001682      0.000787     -0.001469
     -8.27900     -3.79037     -2.71007         0.007849     -0.003601     -0.003523
    -14.48667      2.95316     -7.04877         0.001798     -0.008146     -0.001736
     -8.27900     -3.79037     -7.04877         0.002431     -0.002120     -0.000138
    -13.44785     10.53390     -4.87942        -0.012182      0.004494     -0.002690
     -7.24018      3.79037     -4.87942        -0.005011      0.002855     -0.002894
     -7.24018      3.79037     -0.54073        -0.005672      0.007955     -0.002509
    -13.44785      3.79037     -9.21812         0.011344     -0.016362     -0.004359
    -13.44785      3.79037     -4.87942        -0.004679     -0.005258      0.005279
     -7.24018     -2.95316     -4.87942        -0.000784      0.000760      0.000118
    -17.59050      7.16213     -8.13666         0.001521      0.004615      0.003359
    -11.38283      0.41860     -8.13666         0.003785      0.006913      0.000796
    -11.38283      0.41860     -3.79797         0.001696      0.001302      0.000211
    -11.38283      7.16213     -8.13666         0.012141     -0.028922     -0.012890
    -11.38283      7.16213     -3.79797         0.002655      0.002732      0.003022
     -5.17516      0.41860     -3.79797         0.005038     -0.002561      0.000917
     -4.13635     -0.41860     -1.62862         0.014899     -0.014713     -0.011564
    -10.34402      6.32492     -5.96732         0.006742     -0.005668      0.004921
    -10.34402      6.32492     -1.62862        -0.003537     -0.002691      0.003067
    -10.34402     -0.41860     -1.62862        -0.008244     -0.000305      0.001250
    -10.34402     -0.41860    -10.30601        -0.008626      0.005179      0.001802
    -10.34402     -0.41860     -5.96732        -0.003648      0.002178     -0.000657
    -12.26916      1.68588    -10.44520         0.005258      0.004973      0.000913
    -12.26916      1.68588     -6.10650         0.002473      0.000224     -0.007884
    -12.26916      1.68588     -1.76781        -0.002927     -0.000991     -0.000027
    -12.26916      8.42941     -6.10650        -0.004600      0.004459      0.007513
     -6.06149      1.68588     -6.10650        -0.002355     -0.000533     -0.002278
     -6.06149      1.68588     -1.76781         0.003155      0.004446     -0.011991
     -9.45768      5.05765      0.40154        -0.000336     -0.002873      0.008229
     -9.45768      5.05765     -8.27585         0.030840     -0.013864     -0.009786
     -9.45768      5.05765     -3.93715         0.004416     -0.001588     -0.001449
     -9.45768     -1.68588     -3.93715         0.000093     -0.000286     -0.006112
    -15.66536      5.05765     -8.27585        -0.008296     -0.002947     -0.002046
     -9.45768     -1.68588     -8.27585        -0.000924     -0.000045      0.000525
     -9.16533      1.68588     -9.07893        -0.010029      0.008871      0.000668
     -9.16533      1.68588     -4.74024        -0.002795      0.001241     -0.002655
     -9.16533      1.68588     -0.40154        -0.010310      0.005018      0.003766
     -9.16533      8.42941     -4.74024         0.003498     -0.000419      0.005674
     -9.16533      8.42941     -0.40154        -0.001017     -0.000547      0.002961
     -2.95766      1.68588     -0.40154         0.004788     -0.000048     -0.001386
     -6.35385      5.05765      1.76781        -0.006785      0.001809      0.005025
     -6.35385      5.05765     -6.90958        -0.001141      0.001179      0.001701
     -6.35385      5.05765     -2.57089         0.001436      0.001635      0.001290
     -6.35385     -1.68588     -2.57089         0.021302     -0.010450     -0.004360
    -12.56152      5.05765     -6.90958         0.020369     -0.011941     -0.026237
    -12.56152      5.05765     -2.57089         0.000818      0.000427      0.005891
    -14.48667      7.16213     -7.04877        -0.010061      0.010675      0.006096
     -8.27900      0.41860     -7.04877         0.000732      0.004053     -0.000770
     -8.27900      0.41860     -2.71007         0.000831      0.005326     -0.007898
     -8.27900      7.16213     -7.04877         0.008423     -0.003388     -0.003193
     -8.27900      7.16213     -2.71007         0.005429      0.000864     -0.001707
     -8.27900      7.16213      1.62862         0.002522     -0.005222      0.001811
     -1.03251     -0.41860     -0.54073        -0.007927     -0.004400     -0.002513
     -7.24018      6.32492     -4.87942        -0.002688     -0.000313     -0.001595
     -7.24018      6.32492     -0.54073        -0.003988     -0.000234     -0.000217
     -7.24018     -0.41860     -0.54073         0.036537     -0.036367     -0.006914
    -13.44785      6.32492     -4.87942        -0.004745      0.003899      0.006382
     -7.24018     -0.41860     -4.87942        -0.001084     -0.002143     -0.000602
     -5.17516     -3.79037     -3.79797         0.008224      0.001814      0.009363
    -11.38283      2.95316     -8.13666         0.021990     -0.028990      0.001582
    -11.38283      2.95316     -3.79797         0.004073     -0.003056      0.001392
     -5.17516      2.95316      0.54073         0.005434      0.008516      0.000708
    -11.38283      9.69669     -3.79797         0.001132     -0.000997      0.001614
     -5.17516      2.95316     -3.79797         0.004299     -0.000522      0.000184
    -10.34402      3.79037    -10.30601         0.031121     -0.039862     -0.038699
    -10.34402      3.79037     -5.96732         0.002994     -0.004852     -0.006130
    -10.34402      3.79037     -1.62862        -0.003591      0.002659      0.003154
    -10.34402     10.53390     -5.96732        -0.005183      0.002660      0.002264
    -10.34402     10.53390     -1.62862        -0.006215     -0.000708      0.002015
     -4.13635      3.79037     -1.62862        -0.001486      0.001539     -0.000570
    -11.59506      5.04435     -8.94890        -0.262445      0.237328      0.133751
    -11.60730      5.05765     -4.60165        -0.009978      0.015360     -0.031458
     -5.39963     -1.68588     -4.60165        -0.001431      0.014741     -0.023284
    -11.60730     11.80117     -4.60165         0.021985     -0.001292     -0.003355
     -5.39963      5.05765     -4.60165         0.005876      0.003237     -0.009413
     -5.39963      5.05765     -0.26296         0.008764      0.000786     -0.006909
    -10.11955      1.68588    -11.10969         0.014689     -0.051585     -0.030478
    -10.11955      1.68588     -6.77100         0.004496     -0.010912      0.011457
    -10.11955      1.68588     -2.43230         0.001538     -0.000436     -0.003059
    -10.11955      8.42941     -6.77100        -0.027846     -0.018021     -0.020908
    -10.11955      8.42941     -2.43230        -0.003516      0.008418     -0.011705
     -3.91188      1.68588     -2.43230        -0.014707      0.015273      0.000307
     -8.50347      5.05765      2.43230         0.063036      0.023471     -0.019999
     -8.50347      5.05765     -6.24509         0.007035      0.002829      0.026648
     -8.50347      5.05765     -1.90639         0.007059     -0.007716      0.005527
     -8.50347     -1.68588     -1.90639         0.020899      0.024358      0.037819
    -14.71114      5.05765     -6.24509         0.040233     -0.000012     -0.016255
     -8.50347     -1.68588     -6.24509         0.003954     -0.006654      0.008215
     -7.01571      1.68588      0.26296         0.023391     -0.064092     -0.008052
    -13.22338      8.42941     -4.07574         0.008471     -0.019565      0.001574
     -7.01571      1.68588     -4.07574        -0.002215     -0.010981      0.018115
     -7.01571     -5.05765     -4.07574        -0.014749     -0.000341     -0.001286
    -13.22338      1.68588     -8.41443        -0.035365     -0.012002      0.013854
    -13.22338      1.68588     -4.07574        -0.001271     -0.002324      0.007694
 -----------------------------------------------------------------------------------
    total drift:                               -0.003486      0.004975     -0.004277
```

## Frequencies at the wave vectors that the supercell holds, in THz

(−0.333, 0.500, −0.167): 2.18 2.18 2.70 2.70 3.05 3.05 4.36 4.36 4.74 4.74 5.01 5.01 5.31 5.31 6.02 6.02 6.36 6.36 6.61 6.61 7.02 7.02 8.02 8.02 8.51 8.51 9.10 9.10 9.69 9.69 10.18 10.18 10.80 10.80 10.97 10.97 11.35 11.35 11.79 11.79 13.01 13.01 13.39 13.39 14.89 14.89 15.51 15.51

(0.333, 0.000, −0.333): 2.24 2.35 2.85 2.85 3.34 3.54 3.85 3.91 4.17 4.26 5.04 5.28 5.29 5.69 5.92 6.08 6.15 6.31 6.85 7.34 7.36 7.51 7.85 7.86 8.30 8.63 8.65 8.95 9.43 9.63 9.82 10.12 10.69 10.85 11.14 11.31 11.51 11.56 11.85 11.94 12.56 13.24 13.42 13.46 14.58 15.14 15.43 15.57

(0.000, 0.500, 0.500): 2.63 2.63 2.63 2.63 3.28 3.28 3.28 3.28 4.55 4.55 4.56 4.56 5.33 5.33 5.34 5.34 6.42 6.42 6.43 6.43 7.63 7.63 7.63 7.63 9.42 9.42 9.44 9.44 10.20 10.20 10.20 10.20 10.55 10.55 10.55 10.55 12.07 12.07 12.07 12.07 12.92 12.92 12.93 12.93 15.31 15.31 15.32 15.32

Further known sources of error: the phonons' missing dipole–dipole term.
